# A search for the whole electrode reaction for F3-1: DyZnBi2Cl11

Its self-consistent runs, the preliminary ones and those for corrections included. Energies and band edges depend on the cutoff and k-points, and different programs and functionals share no zero
| Program | Functional | Cutoff (eV) | Cell | Å³/atom | k-points | Energy (eV) | Pressure (GPa) | Largest force (eV/Å) |
| --- | --- | --- | --- | --- | --- | --- | --- | --- |
| VASP | r2scan+rvv10 (spin) | 500 | Bi2Cl6 | 27.472 | 11 | −159.80792 |  | 0.0379 |
| VASP | r2scan+rvv10 | 600 | Bi2Cl6 | 25.736 | 8 | −159.85772 | 0.056 | 0.0153 |
| VASP | r2scan+rvv10 | 600 | Bi2Cl6 | 25.736 | 28 | −159.86135 | 0.116 | 0.0211 |
| VASP | r2scan+rvv10 (spin, 4f in the core) | 500 | Dy2Cl6 | 25.466 | 12 | −119.32557 |  | 0.3167 |
| VASP | r2scan+rvv10 (4f in the core) | 600 | Dy2Cl6 | 23.527 | 9 | −119.43263 | 0.001 | 0.0030 |
| VASP | r2scan+rvv10 (4f in the core) | 600 | Dy2Cl6 | 23.489 | 10 | −119.43555 | 0.009 | 0.0007 |
| VASP | r2scan+rvv10 (4f in the core) | 600 | Dy2Cl6 | 23.489 | 28 | −119.43554 | 0.112 | 0.0007 |
| VASP | r2scan+rvv10 (spin) | 500 | Zn2Cl4 | 25.103 | 9 | −48.35465 |  | 0.0383 |
| VASP | r2scan+rvv10 | 600 | Zn2Cl4 | 23.543 | 6 | −48.38712 | 0.016 | 0.0026 |
| VASP | r2scan+rvv10 | 600 | Zn2Cl4 | 23.543 | 24 | −48.38867 | 0.078 | 0.0032 |
| VASP | r2scan+rvv10 (spin) | 500 | Li1Cl1 | 16.998 | 10 | −14.03082 |  | 0.0000 |
| VASP | r2scan+rvv10 | 600 | Li1Cl1 | 16.451 | 10 | −14.03993 | −0.006 | 0.0000 |
| VASP | r2scan+rvv10 | 600 | Li1Cl1 | 16.451 | 35 | −14.04104 | 0.012 | 0.0000 |
| VASP | r2scan+rvv10 (spin, 4f in the core) | 500 | Dy2Zn22 | 15.196 | 6 | −255.80714 |  | 0.0889 |
| VASP | r2scan+rvv10 (4f in the core) | 600 | Dy2Zn22 | 14.991 | 8 | −255.95851 | 0.082 | 0.0028 |
| VASP | r2scan+rvv10 (spin, 4f in the core) | 500 | Dy2Zn22 | 14.991 | 15 | −256.05486 |  | 0.0294 |
| VASP | r2scan+rvv10 (4f in the core) | 500 | Dy2Zn22 | 14.991 | 15 | −256.05486 |  | 0.0287 |
| VASP | r2scan+rvv10 (4f in the core) | 600 | Dy2Zn22 | 14.991 | 26 | −256.00917 | −0.160 | 0.0275 |
| VASP | r2scan+rvv10 (spin) | 500 | Bi2 | 36.855 | 13 | −115.77432 |  | 0.1963 |
| VASP | r2scan+rvv10 | 600 | Bi2 | 35.870 | 13 | −115.79548 | −0.057 | 0.0144 |
| VASP | r2scan+rvv10 | 600 | Bi2 | 35.870 | 40 | −115.74616 | 0.086 | 0.2040 |
| VASP | r2scan+rvv10 | 600 | Bi2 | 35.504 | 40 | −115.75107 | −0.001 | 0.0006 |
